# The removal of an element for S44: KSe5Br3N4O3

Its self-consistent runs, the preliminary ones and those for corrections included. Energies and band edges depend on the cutoff and k-points, and different programs and functionals share no zero
| Program | Functional | Cutoff (eV) | Cell | Å³/atom | k-points | Energy (eV) | Pressure (GPa) | Largest force (eV/Å) |
| --- | --- | --- | --- | --- | --- | --- | --- | --- |
| VASP | r2scan+rvv10 (spin) | 500 | N8Se10Br6O6 | 29.271 | 4 | −331.75597 |  | 0.9319 |
| VASP | r2scan+rvv10 | 600 | N8Se10Br6O6 | 24.619 | 4 | −332.22800 | −0.274 | 0.8131 |
| VASP | r2scan+rvv10 | 600 | N8Se10Br6O6 | 24.158 | 6 | −332.36787 | −0.053 | 0.3825 |
| VASP | r2scan+rvv10 | 600 | N8Se10Br6O6 | 24.083 | 7 | −332.39374 | −0.054 | 0.3703 |
| VASP | r2scan+rvv10 | 600 | N8Se10Br6O6 | 24.103 | 7 | −332.39474 | −0.002 | 0.0152 |
| VASP | r2scan+rvv10 (spin) | 500 | N8Se10Br6O6 | 27.349 | 6 | −329.76870 |  | 1.9457 |
| VASP | r2scan+rvv10 (spin) | 600 | N8Se10Br6O6 | 24.843 | 7 | −331.39123 | −0.076 | 0.2047 |
| VASP | r2scan+rvv10 (spin) | 600 | N8Se10Br6O6 | 25.911 | 7 | −331.90912 | −0.222 | 0.9050 |
| VASP | r2scan+rvv10 (spin) | 600 | N8Se10Br6O6 | 24.334 | 7 | −332.29406 | −0.215 | 0.5873 |
| VASP | r2scan+rvv10 (spin) | 600 | N8Se10Br6O6 | 24.348 | 7 | −332.35914 | −0.109 | 0.7293 |
| VASP | r2scan+rvv10 (spin) | 600 | N8Se10Br6O6 | 24.170 | 7 | −332.39841 | −0.071 | 0.4129 |
| VASP | r2scan+rvv10 | 600 | N8Se10Br6O6 | 24.096 | 19 | −332.39613 | −0.002 | 0.0097 |
| VASP | r2scan+rvv10 (spin) | 500 | N4 | 22.291 | 15 | −36.05273 |  | 0.8849 |
| VASP | r2scan+rvv10 | 600 | N4 | 20.298 | 9 | −36.10098 | 0.019 | 0.0264 |
| VASP | r2scan+rvv10 | 600 | N4 | 20.020 | 9 | −36.10134 | 0.048 | 0.0305 |
| VASP | r2scan+rvv10 | 600 | N4 | 20.020 | 39 | −36.10165 | −0.016 | 0.0299 |
| VASP | r2scan+rvv10 (spin) | 500 | Se8Br32 | 36.226 | 3 | −536.85708 |  | 0.2259 |
| VASP | r2scan+rvv10 | 600 | Se8Br32 | 30.928 | 2 | −537.73952 | −0.013 | 0.0207 |
| VASP | r2scan+rvv10 | 600 | Se8Br32 | 30.928 | 8 | −537.76558 | −0.007 | 0.0196 |
| VASP | r2scan+rvv10 (spin) | 500 | Se8O16 | 15.414 | 7 | −223.52324 |  | 0.1769 |
| VASP | r2scan+rvv10 | 600 | Se8O16 | 14.462 | 5 | −223.63395 | 0.028 | 0.0123 |
| VASP | r2scan+rvv10 | 600 | Se8O16 | 14.462 | 12 | −223.63981 | 0.015 | 0.0177 |
| VASP | r2scan+rvv10 | 600 | N8Se10Br6O6 | 24.096 | 10 | −332.39602 | −0.002 | 0.0134 |
